# A search for the first reaction for F1-1: SrNb5Pt3

Its self-consistent runs, the preliminary ones and those for corrections included. Energies and band edges depend on the cutoff and k-points, and different programs and functionals share no zero
| Program | Functional | Cutoff (eV) | Cell | Å³/atom | k-points | Energy (eV) | Pressure (GPa) | Largest force (eV/Å) |
| --- | --- | --- | --- | --- | --- | --- | --- | --- |
| VASP | r2scan+rvv10 (spin) | 500 | Nb6Pt2 | 17.284 | 6 | −261.27326 |  | 0.0000 |
| VASP | r2scan+rvv10 | 600 | Nb6Pt2 | 17.170 | 8 | −261.38094 | 0.097 | 0.0000 |
| VASP | r2scan+rvv10 (spin) | 500 | Nb6Pt2 | 17.170 | 19 | −261.22755 |  | 0.0000 |
| VASP | r2scan+rvv10 | 500 | Nb6Pt2 | 17.170 | 19 | −261.22755 |  | 0.0000 |
| VASP | r2scan+rvv10 | 600 | Nb6Pt2 | 17.170 | 28 | −261.33000 | 0.019 | 0.0000 |
| VASP | r2scan+rvv10 (spin) | 500 | Nb1Pt1 | 16.239 | 24 | −78.33427 |  | 0.0000 |
| VASP | r2scan+rvv10 | 600 | Nb1Pt1 | 16.021 | 72 | −78.41189 | 0.165 | 0.0000 |
| VASP | r2scan+rvv10 (spin) | 500 | Nb1Pt1 | 16.021 | 126 | −78.39079 |  | 0.0000 |
| VASP | r2scan+rvv10 | 500 | Nb1Pt1 | 16.021 | 126 | −78.39079 |  | 0.0000 |
| VASP | r2scan+rvv10 | 600 | Nb1Pt1 | 16.021 | 312 | −78.41204 | 0.309 | 0.0000 |
| VASP | r2scan+rvv10 (spin) | 500 | Sr9Pt6 | 29.553 | 4 | −493.88425 |  | 0.1117 |
| VASP | r2scan+rvv10 | 600 | Sr9Pt6 | 29.251 | 6 | −494.07357 | −0.004 | 0.0095 |
| VASP | r2scan+rvv10 (spin) | 500 | Sr9Pt6 | 29.251 | 14 | −494.00170 |  | 0.0333 |
| VASP | r2scan+rvv10 | 500 | Sr9Pt6 | 29.251 | 14 | −494.00170 |  | 0.0327 |
| VASP | r2scan+rvv10 | 600 | Sr9Pt6 | 29.251 | 23 | −494.04444 | −0.077 | 0.0365 |
| VASP | r2scan+rvv10 (spin) | 500 | K6Br10 | 39.671 | 6 | −202.34572 |  | 0.1229 |
| VASP | r2scan+rvv10 | 600 | K6Br10 | 35.376 | 6 | −202.64454 | 0.005 | 0.0311 |
| VASP | r2scan+rvv10 | 600 | K6Br10 | 35.384 | 6 | −202.74042 | −0.002 | 0.0194 |
| VASP | r2scan+rvv10 | 600 | K6Br10 | 35.384 | 19 | −202.74643 | 0.001 | 0.0130 |
| VASP | r2scan+rvv10 (spin) | 500 | K6Br5 | 40.736 | 8 | −133.58860 |  | 0.1427 |
| VASP | r2scan+rvv10 (spin) | 600 | K6Br5 | 38.353 | 10 | −133.70659 | −0.002 | 0.0045 |
| VASP | r2scan+rvv10 | 500 | K6Br5 | 38.353 | 10 | −133.48419 |  | 0.0431 |
| VASP | r2scan+rvv10 (spin) | 500 | K6Br5 | 38.353 | 10 | −133.69507 |  | 0.0043 |
| VASP | r2scan+rvv10 (spin) | 600 | K6Br5 | 38.353 | 22 | −133.70626 | 0.009 | 0.0053 |
| VASP | r2scan+rvv10 (spin) | 600 | K6Br5 | 38.353 | 39 | −133.70629 | 0.007 | 0.0063 |
| VASP | r2scan+rvv10 (spin) | 500 | K1Br1 | 36.099 | 8 | −25.18646 |  | 0.0000 |
| VASP | r2scan+rvv10 | 600 | K1Br1 | 34.927 | 8 | −25.19224 | 0.014 | 0.0000 |
| VASP | r2scan+rvv10 | 600 | K1Br1 | 34.927 | 20 | −25.19265 | 0.019 | 0.0000 |
| VASP | r2scan+rvv10 (spin) | 500 | K2Br2 | 36.709 | 12 | −50.25980 |  | 0.0030 |
| VASP | r2scan+rvv10 | 600 | K2Br2 | 34.938 | 9 | −50.27978 | 0.039 | 0.0009 |
| VASP | r2scan+rvv10 | 600 | K2Br2 | 34.938 | 32 | −50.28071 | 0.050 | 0.0008 |
| VASP | r2scan+rvv10 (spin) | 500 | K4Br4 | 36.502 | 9 | −100.52627 |  | 0.0169 |
| VASP | r2scan+rvv10 | 600 | K4Br4 | 34.962 | 6 | −100.55954 | 0.033 | 0.0024 |
| VASP | r2scan+rvv10 | 600 | K4Br4 | 34.962 | 20 | −100.56140 | 0.039 | 0.0024 |
| VASP | r2scan+rvv10 (spin) | 500 | K6Sr1Br8 | 38.644 | 3 | −203.90133 |  | 0.0178 |
| VASP | r2scan+rvv10 | 600 | K6Sr1Br8 | 37.189 | 3 | −203.94815 | 0.020 | 0.0010 |
| VASP | r2scan+rvv10 | 600 | K6Sr1Br8 | 37.189 | 8 | −203.95126 | 0.024 | 0.0018 |
| VASP | r2scan+rvv10 (spin) | 500 | K4Br3 | 42.373 | 4 | −83.51496 |  | 0.1248 |
| VASP | r2scan+rvv10 | 600 | K4Br3 | 40.864 | 8 | −83.51946 | −0.005 | 0.0061 |
| VASP | r2scan+rvv10 | 600 | K4Br3 | 40.864 | 24 | −83.54028 | 0.001 | 0.0056 |
| VASP | r2scan+rvv10 (spin) | 500 | Nb20Pt10 | 17.043 | 6 | −1045.01564 |  | 0.1925 |
| VASP | r2scan+rvv10 | 600 | Nb20Pt10 | 16.871 | 8 | −1045.37126 | −0.034 | 0.0047 |
| VASP | r2scan+rvv10 (spin) | 500 | Nb20Pt10 | 16.871 | 12 | −1044.99186 |  | 0.0403 |
| VASP | r2scan+rvv10 | 500 | Nb20Pt10 | 16.871 | 12 | −1044.99196 |  | 0.0407 |
| VASP | r2scan+rvv10 | 600 | Nb20Pt10 | 16.871 | 18 | −1045.25847 | 0.081 | 0.0257 |
| VASP | r2scan+rvv10 (spin) | 500 | Sr2Pt2 | 27.781 | 12 | −144.58186 |  | 0.0000 |
| VASP | r2scan+rvv10 | 600 | Sr2Pt2 | 27.091 | 15 | −144.62365 | 0.020 | 0.0000 |
| VASP | r2scan+rvv10 (spin) | 500 | Sr2Pt2 | 27.091 | 32 | −144.64030 |  | 0.0000 |
| VASP | r2scan+rvv10 | 500 | Sr2Pt2 | 27.091 | 32 | −144.64031 |  | 0.0000 |
| VASP | r2scan+rvv10 | 600 | Sr2Pt2 | 27.091 | 96 | −144.65032 | −0.234 | 0.0000 |
| VASP | r2scan+rvv10 | 600 | Sr2Pt2 | 27.122 | 96 | −144.66160 | 0.014 | 0.0000 |
